# Charges and bonding: Ta5Sb4As5Se8N18, polymorph S8

Calculated with VASP (r²SCAN+rVV10 and r²SCAN).

The nominal charges in Ta5Sb4As5Se8N18 are Ta +5, Sb +5, As +5, Se -2 and N -3.

Charges and bonding of Ta5Sb4As5Se8N18 in polymorph S8
Structure: S8 (P1), 40 atoms
Method: Bader basins of the density in r²SCAN with rVV10, by critic2

Bader charges (e) and basin volumes (Å³), as each element's mean (± is the change with lighter settings, and at least 0.01)
Ta: +2.08 ± 0.01, nominal charge +5, volume 12.3, sites from +1.65 to +2.38
Sb: +0.39 ± 0.01, nominal charge +5, volume 31.8, sites from +0.03 to +0.77
As: -0.02 ± 0.01, nominal charge +5, volume 25.5, sites from -0.18 to +0.22
Se: -0.71 ± 0.01, nominal charge -2, volume 29.8, sites from -0.84 to -0.51
N: -0.34 ± 0.01, nominal charge -3, volume 18.0, sites from -1.57 to +0.05
Nominal charges are assumed with the formula, for every polymorph alike, and need not be this structure's oxidation states

Hirshfeld charges (e), as each element's mean
Ta +0.35, Sb +0.13, As +0.03, Se -0.14, N -0.07

Least density on the line between neighbours (e/Å³), as a mean, with their mean distance and the ELF there
N–N: 4.81 at 1.10 Å, ELF 0.87
Ta–N: 0.85 at 2.06 Å, ELF 0.39
As–Se: 0.61 at 2.40 Å, ELF 0.74
As–As: 0.56 at 2.46 Å, ELF 0.77
Sb–As: 0.45 at 2.68 Å, ELF 0.71
Ta–Se: 0.41 at 2.70 Å, ELF 0.43
Sb–Se: 0.40 at 2.73 Å, ELF 0.47
Ta–As: 0.37 at 2.71 Å, ELF 0.42

Range of the smooth density's electrostatic energy at the nuclei, among each element's sites (eV; not core levels: no exchange, correlation or one-centre terms)
Ta 0.74, Sb 0.81, As 0.46, Se 0.72, N 3.02

Wall time and hardware
Rough PBE steps, only to start the orbitals (for the charges), in VASP at 600 eV, 40 atoms of S8 (P1), 32 k-points, 208 bands: 1179 s on 16 CPU cores (AMD EPYC)
r²SCAN+rVV10, self-consistent (for the charges), in VASP at 600 eV, 40 atoms of S8 (P1), 32 k-points, 208 bands: 5339 s on 16 CPU cores (AMD EPYC)
r²SCAN+rVV10, ELF of converged orbitals (for the charges), in VASP at 600 eV, 40 atoms of S8 (P1), 32 k-points, 208 bands: 30 s on 16 CPU cores (AMD EPYC)
Rough PBE steps, only to start the orbitals (for the charges' error bars), in VASP at 500 eV, 40 atoms of S8 (P1), 8 k-points, 205 bands: 399 s on 16 CPU cores (Intel(R) Xeon(R) Processor @ 2.80GHz)
r²SCAN, self-consistent (for the charges' error bars), in VASP at 500 eV, 40 atoms of S8 (P1), 8 k-points, 205 bands: 565 s on 16 CPU cores (Intel(R) Xeon(R) Processor @ 2.80GHz)
Bader basins in critic2, 40 atoms of S8 (P1), grid 54×180×320: 13.0 s with 16 CPU threads (AMD EPYC)
Hirshfeld charges in critic2, 40 atoms of S8 (P1), grid 54×180×320: 15.1 s with 16 CPU threads (AMD EPYC)
